# Inelastic neutron scattering: Na9CaCu9Hg6Pd2Br36, polymorph F2

The nominal charges in Na9CaCu9Hg6Pd2Br36 are Na +1, Ca +2, Cu +1, Hg +2, Pd +2 and Br -1.

Inelastic neutron scattering of polymorph F2: peaks of a powder's coherent one-phonon spectrum at 20 K, from the learned potential's phonons, averaged over Q from 2 to 10 1/Å
Polymorph F2's values are those of ordering F2-1 (P1, 63 atoms) alone. It stands for 100% of the weight at 300 K, which is its own and that of any other orderings that weren't calculated and are assigned to it. It is periodic, so disorder among the sites isn't included.
A peak is a bin, 0.43 meV wide, that stands over three combined standard errors above the dip between it and any higher one. The search starts after the first bin that lies wholly above 0.1 THz, and at most the ten highest are listed.
| Energy (meV) | THz | S (fm² per meV and atom) | Standard error of S over ten batches of directions |
| --- | --- | --- | --- |
| 3.2 | 0.78 | 1.1107 | ±0.0088 |
| 7.9 | 1.92 | 0.2688 | ±0.0040 |
| 11.4 | 2.74 | 0.1207 | ±0.0014 |
| 12.2 | 2.95 | 0.0978 | ±0.0017 |
| 13.1 | 3.16 | 0.1156 | ±0.0011 |
| 13.9 | 3.37 | 0.1099 | ±0.0011 |
| 15.6 | 3.78 | 0.0807 | ±0.0012 |
| 18.2 | 4.40 | 0.1130 | ±0.0016 |
| 19.9 | 4.82 | 0.0945 | ±0.0010 |
| 21.2 | 5.13 | 0.0888 | ±0.0009 |

Limits and warnings
The bars cover the sampling alone. Incoherent scattering, absorption, scattering by several phonons and the modes' widths are left out, as is which Q and E an instrument can reach.
For these phonons DFT's structure of F2 was relaxed afresh in the learned potential, which changed it by 0.6% in volume and up to 0.98 Å in an atom's place. The phonons are those of the result, which can differ from the search's structure too.
In F2 50% of the rms force at 300 K isn't harmonic, so its values at that temperature and above are rough.
No separate long-range electric term is added to the phonons, so the splitting of longitudinal from transverse optical modes is missing at Γ and rough near it.
Neutrons are strongly absorbed by natural Hg, and that absorption is left out.

Wall time and hardware
The phonons, the pair distributions and the neutron spectra together, in the learned potential, for F2 (63 atoms in the cell): 44 s on one H100 and 20 CPU cores, both shared with up to five other calculations.
